# Carrier masses: RbMgAuBr4, polymorph S1

The nominal charges in RbMgAuBr4 are Rb +1, Mg +2, Au +1 and Br -1.

Band edges (VASP, r²SCAN without spin–orbit coupling; interpolated by BoltzTraP2)
| State | Share that it stands for at 300 K | k-points | Valence top (eV) | Conduction bottom (eV) | Gap (eV) | Fit's miss at held-out points (meV) |
| --- | --- | --- | --- | --- | --- | --- |
| S1 | 1.00 | 90 | 0.776 | 3.910 | 3.134 | 0.8 |

Effective masses at 300 K and a net doping of 10¹⁷ per cm³, in mₑ (BoltzTraP2; the conductivity mass is the harmonic mean of three perpendicular axes; k and [u v w], a lattice direction within 8°, refer to the cell that was run, which may be oblique and unlike the conventional one, and directions in round brackets are Cartesian in its frame; ± is the largest change with a tenth of the k-points left out)
| State | Carriers | Edge's character in the run that relaxed the cell | Edge at k | Valleys there, with spin | Band's width (eV) | Conductivity mass | Lightest | Heaviest | Density-of-states mass |
| --- | --- | --- | --- | --- | --- | --- | --- | --- | --- |
| S1 | holes | Au d 47%, Br p 43% | (0, 0, 0) | 2 | 0.20 | 5.40 ± 0.02 | 2.7 along [0 −1 0] | over 30 along [0 −1 −2] | 4.9 |
| S1 | electrons | Au d 28%, Br p 26%, Br s 20%, Au s 14% | (0, 0, 0) | 2 | 0.78 | 0.547 ± 0.001 | 0.44 along (0.63, 0.00, 0.77) | 0.73 along [0 −1 1] | 0.54 |

The undoped crystal, with the gap for atoms at rest widened by 1.98 eV, as the dielectric-dependent hybrid of r²SCAN widens it
| State | T (K) | Gap (eV) | N_c (per cm³) | N_v (per cm³) | Carriers of each kind (per cm³) |
| --- | --- | --- | --- | --- | --- |
| S1 | 300 | 5.11 | 9.8×10¹⁸ | 2.7×10²⁰ | 6.1×10⁻²⁴ |
| S1 | 600 | 5.11 | 3.0×10¹⁹ | 6.5×10²⁰ | 0.048 |
| S1 | 900 | 5.11 | 6.1×10¹⁹ | 1.1×10²¹ | 1.2×10⁶ |

The doped crystal at 300 K with one time between collisions (none for a conductivity mass over 3, and no Hall factor across an axis with such a mass)
| State | Carriers | Hall factor at 10¹⁷, for a field along the lightest, middle and heaviest axes |
| --- | --- | --- |
| S1 | electrons | 1.00, 1.00, 1.00 |

No mobility from the Boltzmann equation
For holes: The holes' conductivity mass is over 3 electron masses, so they would go only about an atomic spacing between collisions, and band transport doesn't describe them.
For electrons: It would need the static permittivity and the elastic constants of this cell from DFT.

Wall time and hardware
VASP, r²SCAN, the density and the bands at 90 k-points, with their fit; 28 atoms; 1714 s on 60 CPUs (Intel Xeon)
BoltzTraP2, four fits of the bands with their transport sums; 28 atoms; 10 s on 4 CPUs (AMD EPYC)
BoltzTraP2, one fit with the sums for the Hall factor; 28 atoms; 8 s on 16 CPUs (Intel Xeon @ 2.80GHz)
